# Phonons of S130 in DFT: Na3LiGa2Cu3Ag3I12

Calculated with VASP (r²SCAN+rVV10) and phonopy.

## The displacements

| Run | Atom | Displacement (Å) | Energy above the undisplaced cell (meV) | Restoring force over displacement (eV/Å²) | Electronic steps |
| --- | --- | --- | --- | --- | --- |
| 1 | Li 1 | 0.0164 0.0114 −0.0001 | 0.42 | -0.146 | 26 |
| 2 | Li 1 | −0.0012 0.0000 0.0200 | 0.01 | 0.569 | 27 |
| 3 | Na 3 | 0.0164 0.0114 −0.0001 | 0.25 | 1.297 | 30 |
| 4 | Na 3 | −0.0012 0.0000 0.0200 | 0.80 | 1.496 | 21 |
| 5 | Na 5 | 0.0164 0.0114 −0.0001 | 0.45 | 0.980 | 31 |
| 6 | Na 5 | −0.0012 0.0000 0.0200 | 0.30 | 0.878 | 36 |
| 7 | Na 7 | 0.0164 0.0114 −0.0001 | 0.78 | 1.812 | 25 |
| 8 | Na 7 | −0.0012 0.0000 0.0200 | 0.19 | 1.523 | 28 |
| 9 | Cu 9 | 0.0164 0.0114 −0.0001 | 1.33 | 2.695 | 26 |
| 10 | Cu 9 | −0.0012 0.0000 0.0200 | −0.04 | 2.611 | 26 |
| 11 | Cu 11 | 0.0164 0.0114 −0.0001 | 0.98 | 2.553 | 23 |
| 12 | Cu 11 | −0.0012 0.0000 0.0200 | 0.53 | 2.568 | 28 |
| 13 | Cu 13 | 0.0164 0.0114 −0.0001 | 0.84 | 2.572 | 30 |
| 14 | Cu 13 | −0.0012 0.0000 0.0200 | 0.30 | 3.334 | 26 |
| 15 | Ga 15 | 0.0164 0.0114 −0.0001 | 1.47 | 3.047 | 25 |
| 16 | Ga 15 | −0.0012 0.0000 0.0200 | −0.12 | 1.680 | 24 |
| 17 | Ga 17 | 0.0164 0.0114 −0.0001 | −0.45 | 1.014 | 29 |
| 18 | Ga 17 | −0.0012 0.0000 0.0200 | 0.61 | 0.652 | 20 |
| 19 | Ag 19 | 0.0164 0.0114 −0.0001 | 0.85 | 2.198 | 41 |
| 20 | Ag 19 | −0.0012 0.0000 0.0200 | 1.03 | 2.368 | 35 |
| 21 | Ag 21 | 0.0164 0.0114 −0.0001 | 0.04 | 1.692 | 19 |
| 22 | Ag 21 | −0.0012 0.0000 0.0200 | 0.03 | 1.896 | 28 |
| 23 | Ag 23 | 0.0164 0.0114 −0.0001 | 0.25 | 1.338 | 23 |
| 24 | Ag 23 | −0.0012 0.0000 0.0200 | 0.50 | 1.491 | 26 |
| 25 | I 25 | 0.0164 0.0114 −0.0001 | 0.49 | 4.277 | 28 |
| 26 | I 25 | −0.0012 0.0000 0.0200 | 1.23 | 4.202 | 38 |
| 27 | I 27 | 0.0164 0.0114 −0.0001 | 1.50 | 2.748 | 28 |
| 28 | I 27 | −0.0012 0.0000 0.0200 | −0.19 | 3.374 | 5 |
| 29 | I 29 | 0.0164 0.0114 −0.0001 | 0.48 | 4.938 | 26 |
| 30 | I 29 | −0.0012 0.0000 0.0200 | 1.10 | 4.564 | 35 |
| 31 | I 31 | 0.0164 0.0114 −0.0001 | 0.70 | 4.582 | 29 |
| 32 | I 31 | −0.0012 0.0000 0.0200 | 1.21 | 2.877 | 20 |
| 33 | I 33 | 0.0164 0.0114 −0.0001 | 0.97 | 4.522 | 22 |
| 34 | I 33 | −0.0012 0.0000 0.0200 | 0.93 | 5.951 | 37 |
| 35 | I 35 | 0.0164 0.0114 −0.0001 | −0.39 | 3.163 | 26 |
| 36 | I 35 | −0.0012 0.0000 0.0200 | 1.61 | 4.151 | 21 |
| 37 | I 37 | 0.0164 0.0114 −0.0001 | 0.18 | 2.552 | 29 |
| 38 | I 37 | −0.0012 0.0000 0.0200 | 0.50 | 2.103 | 22 |
| 39 | I 39 | 0.0164 0.0114 −0.0001 | 0.86 | 3.379 | 28 |
| 40 | I 39 | −0.0012 0.0000 0.0200 | 0.78 | 4.464 | 33 |
| 41 | I 41 | 0.0164 0.0114 −0.0001 | 0.52 | 2.494 | 29 |
| 42 | I 41 | −0.0012 0.0000 0.0200 | 0.67 | 2.829 | 25 |
| 43 | I 43 | 0.0164 0.0114 −0.0001 | 0.55 | 2.311 | 25 |
| 44 | I 43 | −0.0012 0.0000 0.0200 | 0.44 | 2.170 | 30 |
| 45 | I 45 | 0.0164 0.0114 −0.0001 | 0.47 | 2.367 | 28 |
| 46 | I 45 | −0.0012 0.0000 0.0200 | 0.30 | 2.187 | 35 |
| 47 | I 47 | 0.0164 0.0114 −0.0001 | 0.52 | 1.919 | 23 |
| 48 | I 47 | −0.0012 0.0000 0.0200 | 0.16 | 2.925 | 27 |
| 49 | Li 1 | −0.0164 −0.0114 0.0001 | 0.14 | 1.638 | 31 |
| 50 | Li 1 | 0.0012 0.0000 −0.0200 | 0.18 | 1.698 | 25 |
| 51 | Na 3 | −0.0164 −0.0114 0.0001 | 0.62 | 2.072 | 25 |
| 52 | Na 3 | 0.0012 0.0000 −0.0200 | −0.01 | 1.791 | 27 |
| 53 | Na 5 | −0.0164 −0.0114 0.0001 | 0.27 | 2.320 | 35 |
| 54 | Na 5 | 0.0012 0.0000 −0.0200 | 0.27 | 2.373 | 32 |
| 55 | Na 7 | −0.0164 −0.0114 0.0001 | 0.17 | 1.554 | 27 |
| 56 | Na 7 | 0.0012 0.0000 −0.0200 | 0.54 | 1.738 | 24 |
| 57 | Cu 9 | −0.0164 −0.0114 0.0001 | −0.07 | 2.867 | 28 |
| 58 | Cu 9 | 0.0012 0.0000 −0.0200 | 1.12 | 2.754 | 23 |
| 59 | Cu 11 | −0.0164 −0.0114 0.0001 | 0.21 | 2.760 | 27 |
| 60 | Cu 11 | 0.0012 0.0000 −0.0200 | 0.48 | 2.567 | 21 |
| 61 | Cu 13 | −0.0164 −0.0114 0.0001 | 0.37 | 2.762 | 23 |
| 62 | Cu 13 | 0.0012 0.0000 −0.0200 | 1.05 | 3.476 | 27 |
| 63 | Ga 15 | −0.0164 −0.0114 0.0001 | −0.20 | 2.574 | 26 |
| 64 | Ga 15 | 0.0012 0.0000 −0.0200 | 0.77 | 1.710 | 25 |
| 65 | Ga 17 | −0.0164 −0.0114 0.0001 | 1.02 | 1.027 | 29 |
| 66 | Ga 17 | 0.0012 0.0000 −0.0200 | −0.34 | 0.781 | 33 |
| 67 | Ag 19 | −0.0164 −0.0114 0.0001 | 0.22 | 2.372 | 33 |
| 68 | Ag 19 | 0.0012 0.0000 −0.0200 | −0.05 | 2.376 | 24 |
| 69 | Ag 21 | −0.0164 −0.0114 0.0001 | 0.70 | 1.750 | 26 |
| 70 | Ag 21 | 0.0012 0.0000 −0.0200 | 0.72 | 1.886 | 38 |
| 71 | Ag 23 | −0.0164 −0.0114 0.0001 | 0.46 | 1.347 | 29 |
| 72 | Ag 23 | 0.0012 0.0000 −0.0200 | 0.08 | 1.496 | 26 |
| 73 | I 25 | −0.0164 −0.0114 0.0001 | 1.34 | 4.106 | 30 |
| 74 | I 25 | 0.0012 0.0000 −0.0200 | 0.43 | 4.096 | 30 |
| 75 | I 27 | −0.0164 −0.0114 0.0001 | −0.28 | 2.767 | 29 |
| 76 | I 27 | 0.0012 0.0000 −0.0200 | 1.53 | 3.312 | 28 |
| 77 | I 29 | −0.0164 −0.0114 0.0001 | 1.48 | 4.697 | 26 |
| 78 | I 29 | 0.0012 0.0000 −0.0200 | 0.77 | 4.554 | 22 |
| 79 | I 31 | −0.0164 −0.0114 0.0001 | 1.24 | 4.357 | 36 |
| 80 | I 31 | 0.0012 0.0000 −0.0200 | 0.05 | 3.032 | 33 |
| 81 | I 33 | −0.0164 −0.0114 0.0001 | 0.90 | 4.375 | 28 |
| 82 | I 33 | 0.0012 0.0000 −0.0200 | 1.43 | 5.879 | 22 |
| 83 | I 35 | −0.0164 −0.0114 0.0001 | 1.86 | 3.247 | 34 |
| 84 | I 35 | 0.0012 0.0000 −0.0200 | 0.06 | 4.203 | 26 |
| 85 | I 37 | −0.0164 −0.0114 0.0001 | 0.79 | 2.450 | 19 |
| 86 | I 37 | 0.0012 0.0000 −0.0200 | 0.33 | 2.091 | 36 |
| 87 | I 39 | −0.0164 −0.0114 0.0001 | 0.64 | 3.335 | 29 |
| 88 | I 39 | 0.0012 0.0000 −0.0200 | 1.12 | 4.364 | 23 |
| 89 | I 41 | −0.0164 −0.0114 0.0001 | 0.64 | 2.498 | 26 |
| 90 | I 41 | 0.0012 0.0000 −0.0200 | 0.46 | 2.860 | 26 |
| 91 | I 43 | −0.0164 −0.0114 0.0001 | 0.51 | 2.308 | 28 |
| 92 | I 43 | 0.0012 0.0000 −0.0200 | 0.39 | 2.182 | 28 |
| 93 | I 45 | −0.0164 −0.0114 0.0001 | 0.59 | 2.366 | 27 |
| 94 | I 45 | 0.0012 0.0000 −0.0200 | 0.56 | 2.189 | 25 |
| 95 | I 47 | −0.0164 −0.0114 0.0001 | 0.37 | 1.900 | 36 |
| 96 | I 47 | 0.0012 0.0000 −0.0200 | 1.00 | 2.897 | 23 |

## The run that the report quotes

```
DAV:  31    -0.861654833721E+03    0.14741E-04   -0.76244E-07  1224   0.317E-03    0.386E-02
DAV:  32    -0.861654827953E+03    0.57679E-05   -0.43923E-07  1216   0.428E-03    0.296E-02
DAV:  33    -0.861654825333E+03    0.26204E-05   -0.16990E-07  1216   0.301E-03    0.255E-02
DAV:  34    -0.861654821273E+03    0.40601E-05   -0.22539E-07  1216   0.146E-03    0.193E-02
DAV:  35    -0.861654818706E+03    0.25663E-05   -0.10271E-07  1216   0.160E-03    0.155E-02
DAV:  36    -0.861654815907E+03    0.27998E-05   -0.66105E-08  1216   0.129E-03    0.110E-02
DAV:  37    -0.861654815276E+03    0.63035E-06   -0.72143E-08  1216   0.108E-03
   1 F= -.86165482E+03 E0= -.86165482E+03  d E =-.568342E-17
```

```
  FREE ENERGIE OF THE ION-ELECTRON SYSTEM (eV)
  ---------------------------------------------------
  free  energy   TOTEN  =      -861.65481528 eV

  energy  without entropy=     -861.65481528  energy(sigma->0) =     -861.65481528
 POSITION                                       TOTAL-FORCE (eV/Angst)
 -----------------------------------------------------------------------------------
      0.80794      2.19163     10.12356        -0.017480      0.000000     -0.008450
      0.80794      6.57488     10.12356        -0.017238      0.000000     -0.008463
      4.07623      4.38325      7.74865         0.009183      0.000110     -0.020215
     -2.20500      4.38325      7.78112         0.009183     -0.000110     -0.020215
      4.06013      4.38325      3.09081        -0.012541      0.000029     -0.009107
     -2.22111      4.38325      3.12328        -0.012541     -0.000029     -0.009107
      0.95180      2.19163      5.65970        -0.017836      0.000000      0.006816
      0.95180      6.57488      5.65970        -0.017800      0.000000      0.006814
     -3.71336      6.57488     20.58904        -0.069661     -0.000000      0.064163
     -3.71336      2.19163     20.58904        -0.043409     -0.000000      0.027702
     -3.75857      6.57488     16.27870        -0.003534      0.000000      0.026847
     -3.75857      2.19163     16.27870        -0.023375      0.000000     -0.000304
     -0.54738      4.38325     14.13290        -0.013163     -0.000687      0.018138
     -6.82862      4.38325     14.16537        -0.013163      0.000687      0.018138
      3.21703      4.38325     23.99836        -0.046211     -0.001195      0.020266
     -3.06421      4.38325     24.03083        -0.046211      0.001195      0.020266
      1.20986      2.19163     24.10770         0.046076      0.000000     -0.021207
      1.20986      6.57488     24.10770         0.045232     -0.000000     -0.021530
     -0.46412      4.38325     18.62145        -0.019538     -0.000170     -0.028102
     -6.74536      4.38325     18.65392        -0.019538      0.000170     -0.028102
      3.92096      4.38325     12.06853         0.016574      0.000789      0.018887
     -2.36028      4.38325     12.10100         0.016574     -0.000789      0.018887
      0.65717      2.19163      1.30561         0.007325      0.000000     -0.009418
      0.65717      6.57488      1.30561         0.007325      0.000000     -0.009349
     -2.02751      6.57488     14.31641         0.024688     -0.000000     -0.000589
     -2.02751      2.19163     14.31641         0.027120     -0.000000     -0.017703
     -0.53567      4.38325     25.50877        -0.053879     -0.000405      0.041074
     -6.81691      4.38325     25.54124        -0.053879      0.000405      0.041074
      1.09138      4.38325     16.21303         0.031447     -0.001839     -0.001650
     -5.18986      4.38325     16.24550         0.031447      0.001839     -0.001650
      1.18924      4.38325     20.88621         0.014861      0.003404     -0.020092
     -5.09200      4.38325     20.91868         0.014861     -0.003404     -0.020092
     -2.28583      6.57488     18.44482         0.005460      0.000000     -0.105980
     -2.28464      2.19163     18.42486        -0.000193      0.000000      0.010858
     -1.85894      6.57488     22.44715         0.072036      0.000000     -0.015020
     -1.85894      2.19163     22.44715         0.069988     -0.000000     -0.033783
     -2.23873      6.57488      0.86301         0.025826     -0.000000     -0.004154
     -2.23873      2.19163      0.86301         0.025753     -0.000000     -0.003902
      0.99475      4.38325     12.04321        -0.005447      0.000072      0.008874
     -5.28649      4.38325     12.07568        -0.005447     -0.000072      0.008874
      0.92958      4.38325      3.31751         0.004101      0.000021     -0.005220
     -5.35166      4.38325      3.34998         0.004101     -0.000021     -0.005220
      0.94628      4.38325      7.93165         0.000439     -0.000001      0.001620
     -5.33496      4.38325      7.96412         0.000439      0.000001      0.001620
     -2.19826      6.57488      5.47584         0.004194     -0.000000      0.008118
     -2.19826      2.19163      5.47584         0.004198     -0.000000      0.008059
     -2.15856      6.57488     10.06192        -0.003176      0.000000      0.026291
     -2.15856      2.19163     10.06192        -0.003167      0.000000      0.025237
 -----------------------------------------------------------------------------------
    total drift:                               -0.037921     -0.000000     -0.048260
```

## Frequencies at the wave vectors that the supercell holds, in THz

(0.500, 0.500, 0.000): 0.26i 0.61 0.75 0.88 0.90 0.99 0.99 1.05 1.07 1.22 1.28 1.30 1.35 1.39 1.42 1.49 1.60 1.63 1.63 1.72 1.76 1.79 1.82 1.83 1.86 1.87 1.92 1.97 2.03 2.04 2.13 2.17 2.21 2.33 2.36 2.56 2.60 2.62 2.71 2.78 2.84 2.93 3.00 3.04 3.09 3.17 3.48 3.57 3.63 3.68 3.79 3.84 3.97 3.97 3.98 3.99 4.01 4.02 4.04 4.06 4.07 4.14 4.20 4.22 4.31 4.38 4.42 4.75 4.85 5.35 5.87 7.08

Further known sources of error: the PAW files or their frozen cores; the phonons' missing dipole–dipole term.
